# HSE06 under pressure for S1: Tl2GaRhF6

Its self-consistent runs, the preliminary ones and those for corrections included. Energies and band edges depend on the cutoff and k-points, and different programs and functionals share no zero. A gap that is reported also takes in k-points off these meshes
| Program | Functional | Cutoff (eV) | Cell | Å³/atom | k-points | Energy (eV) | Band edges on its mesh (eV) | Pressure (GPa) | Largest force (eV/Å) |
| --- | --- | --- | --- | --- | --- | --- | --- | --- | --- |
| Our DFT code | r2scan+rvv10 | 500 | Tl8Ga4Rh4F24 | 15.462 | 37 | −151893.93138 | 7.3017 8.2421 | −0.187 | 0.0012 |
| Our DFT code | r2scan+rvv10 | 500 | Tl8Ga4Rh4F24 | 15.617 | 37 | −151893.91093 | 7.1769 8.0960 | −0.621 | 0.0016 |
| Our DFT code | r2scan+rvv10 | 500 | Tl8Ga4Rh4F24 | 15.617 | 37 | −151893.91168 | 7.1553 8.0781 | −0.685 | 0.0005 |
| Our DFT code | r2scan+rvv10 | 500 | Tl8Ga4Rh4F24 | 15.617 | 37 | −151893.90592 | 7.1586 8.0817 | −0.769 | 0.0007 |
| Our DFT code | r2scan+rvv10 | 500 | Tl8Ga4Rh4F24 | 15.462 | 37 | −151893.91792 | 7.3071 8.2657 | −0.234 | 0.0007 |
| Our DFT code | r2scan+rvv10 | 500 | Tl8Ga4Rh4F24 | 15.462 | 37 | −151893.92377 | 7.3005 8.2510 | −0.186 | 0.0020 |
| Our DFT code | r2scan+rvv10 | 500 | Tl8Ga4Rh4F24 | 15.462 | 37 | −151893.92555 | 7.3031 8.2292 | −0.189 | 0.0010 |
| Our DFT code | r2scan+rvv10 | 500 | Tl8Ga4Rh4F24 | 15.155 | 37 | −151893.90590 | 7.5774 8.5596 | 0.870 | 0.0017 |
| Our DFT code | r2scan+rvv10 | 500 | Tl8Ga4Rh4F24 | 15.774 | 37 | −151893.88011 | 7.0319 7.9335 | −1.113 | 0.0006 |
| Our DFT code | r2scan+rvv10 | 500 | Tl8Ga4Rh4F24 | 15.155 | 37 | −151893.90594 | 7.5777 8.5593 | 0.872 | 0.0016 |
| Our DFT code | r2scan+rvv10 | 500 | Tl8Ga4Rh4F24 | 15.774 | 37 | −151893.88005 | 7.0317 7.9336 | −1.115 | 0.0006 |
| Our DFT code | hse06 | 500 | Tl8Ga4Rh4F24 | 15.462 | 6 | −151740.21937 | 6.4271 8.5021 |  |  |
| Our DFT code | r2scan+rvv10 | 500 | Tl8Ga4Rh4F24 | 15.155 | 26 | −151893.90601 | 7.5777 8.5799 |  |  |
| Our DFT code | r2scan+rvv10 | 500 | Tl8Ga4Rh4F24 | 15.462 | 26 | −151893.93143 | 7.3017 8.2627 |  |  |
| Our DFT code | r2scan+rvv10 | 500 | Tl8Ga4Rh4F24 | 15.774 | 26 | −151893.88004 | 7.0317 7.9278 |  |  |
| Our DFT code | hse06 | 500 | Tl8Ga4Rh4F24 | 15.155 | 6 | −151739.98079 | 6.7004 8.7996 |  |  |
| Our DFT code | hse06 | 500 | Tl8Ga4Rh4F24 | 15.462 | 6 | −151740.23554 | 6.4136 8.4922 |  |  |
| Our DFT code | hse06 | 500 | Tl8Ga4Rh4F24 | 15.774 | 6 | −151740.41352 | 6.1339 8.1940 |  |  |
